# Optical properties: MoXeO3, polymorph S63

The nominal charges in MoXeO3 are Mo +4, Xe +2 and O -2.

Optical properties of MoXeO3 in polymorph S63
Structure: S63 (P1), 40 atoms
Method: independent electrons in r²SCAN+rVV10, shifted by 0.74 eV to HSE06's gap
Left out: excitons, local fields (not in the ±; a field response has them), transitions that need a phonon, spin–orbit coupling in the spectrum, bands over 25 eV up
Not in the ±: HSE06's gap may not have fully settled, as a run with more cycles gives a slightly different one


VASP, static dielectric tensor before the shift
     E(ev)        X           Y           Z          XY          YZ          ZX
    0.000000    3.732191    3.722941    3.694815   -0.124640   -0.183975    0.193523

VASP, HSE06's levels at the band edges (eV)
 k-point     5 :       0.0000    0.0000    0.5000
  band No.  band energies     occupation
    159      -1.9247      2.00000
    160      -1.8474      2.00000
    161       0.3623      0.00000
    162       0.3705      0.00000

Direct transitions in r²SCAN+rVV10, with oscillator strengths f along x, y, z
lowest: 1.472 eV at (0, 0, 0.5), (Xe p 99%) → (Mo d 70% and O p 27%), f = 0.0000, 0.0000, 0.0001
no single one among the 20 lowest at each point (from at most the 11 highest filled bands to at most the 7 lowest empty ones) has f ≥ 0.05

First and highest prominent peaks of the mean ε₂ below 12 eV
5.72 eV: 4.46, O p → Mo d 58% and O p → O p 25%
9.96 eV: 3.80, O p → Mo d 22% and Xe p → O p 13%
11.34 eV: 3.72, Xe p → Xe d 40% and O p → Mo d 11%

Highest prominent peak of the loss function below 25 eV
23.4 eV: 1.54
the last 2 eV aren't reliable (no local fields, and the bands are running out); highest peak before them, 19.1 eV: 1.07

Colour of daylight after 10 µm (CIELAB)
after the shift: L* 96, a* -11, b* 65
with no shift: L* 48, a* 23, b* 55

Values (± is the change between k-meshes, and at least the last digit; the spectrum's two meshes share their count along a₂ and a₃)
Gap in r²SCAN+rVV10 (eV): 1.47
Gap in HSE06 (eV): 2.21 ± 0.02
Least direct gap after the shift (eV): 2.21 ± 0.02
Gap in HSE06 with r²SCAN's spin–orbit change (eV): 1.87 ± 0.02
Mean electronic permittivity after the shift: 3.46 ± 0.01
Most that the missing bands could add to it, by the sum rule: 0.24
Mean permittivity with no shift: 3.72
Mean index at 589 nm: 1.924 ± 0.003
Birefringence at 589 nm without local fields: 0.148 ± 0.001
Energy at which absorption first reaches 1 per µm (eV): 3.77 ± 0.02
Absorption 0.5 eV above the least direct gap (1/µm): 0.2 ± 0.1
Exciton's radius in the hydrogen model (Å): 2.7 (under the model's least radius, 8; binding: no value)
Ideal solar efficiency of a 500 nm film (%): 2.3 ± 0.2
Solar limit of a perfect absorber with the same gap (%): 18.4 ± 0.5



Wall time and hardware
Rough PBE steps, only to start the orbitals (for the spectrum), in VASP at 600 eV, 40 atoms of S63 (P1), 4 k-points, 196 bands: 372 s on 16 CPU cores (Intel(R) Xeon(R) Processor @ 2.80GHz)
r²SCAN+rVV10, self-consistent (for the spectrum), in VASP at 600 eV, 40 atoms of S63 (P1), 4 k-points, 196 bands: 484 s on 16 CPU cores (Intel(R) Xeon(R) Processor @ 2.80GHz)
r²SCAN+rVV10, dielectric function at the held density (for the spectrum), in VASP at 600 eV, 40 atoms of S63 (P1), 8 k-points, 432 bands: 678 s on 16 CPU cores (Intel(R) Xeon(R) Processor @ 2.80GHz)
r²SCAN+rVV10, dielectric function at the held density (for the spectrum), in VASP at 600 eV, 40 atoms of S63 (P1), 12 k-points, 432 bands: 987 s on 16 CPU cores (Intel(R) Xeon(R) Processor @ 2.80GHz)
r²SCAN+rVV10, dipoles at single k-points at the held density (for the spectrum), in VASP at 600 eV, 40 atoms of S63 (P1), 2 k-points, 208 bands: 357 s on 16 CPU cores (Intel(R) Xeon(R) Processor @ 2.80GHz)
Rough PBE steps, only to start the orbitals (for HSE06's gap), in VASP at 500 eV, 40 atoms of S63 (P1), 4 k-points, 196 bands: 150 s on 16 CPU cores (Intel(R) Xeon(R) Processor)
r²SCAN, self-consistent (for HSE06's gap), in VASP at 500 eV, 40 atoms of S63 (P1), 4 k-points, 196 bands: 160 s on 16 CPU cores (Intel(R) Xeon(R) Processor)
r²SCAN, continued with the band edges' points (for HSE06's gap), in VASP at 500 eV, 40 atoms of S63 (P1), 5 k-points, 196 bands: 220 s on 16 CPU cores (Intel(R) Xeon(R) Processor)
HSE06, self-consistent from converged r²SCAN orbitals (for HSE06's gap), in VASP at 500 eV, 40 atoms of S63 (P1), 5 k-points, 192 bands: 2414 s on 16 CPU cores (Intel(R) Xeon(R) Processor)
Rough PBE steps, only to start the orbitals (for the error bar of HSE06's gap), in VASP at 500 eV, 40 atoms of S63 (P1), 2 k-points, 196 bands: 103 s on 16 CPU cores (Intel(R) Xeon(R) Processor @ 2.80GHz)
r²SCAN, self-consistent (for the error bar of HSE06's gap), in VASP at 500 eV, 40 atoms of S63 (P1), 2 k-points, 196 bands: 123 s on 16 CPU cores (Intel(R) Xeon(R) Processor @ 2.80GHz)
r²SCAN, continued with the band edges' points (for the error bar of HSE06's gap), in VASP at 500 eV, 40 atoms of S63 (P1), 3 k-points, 196 bands: 214 s on 16 CPU cores (Intel(R) Xeon(R) Processor @ 2.80GHz)
HSE06, self-consistent from converged r²SCAN orbitals (for the error bar of HSE06's gap), in VASP at 500 eV, 40 atoms of S63 (P1), 3 k-points, 192 bands: 784 s on 16 CPU cores (Intel(R) Xeon(R) Processor @ 2.80GHz)
Rough PBE steps, only to start the orbitals (for the spin–orbit change), in VASP at 500 eV, 40 atoms of S63 (P1), 2 k-points, 196 bands: 139 s on 16 CPU cores (AMD EPYC)
r²SCAN, self-consistent (for the spin–orbit change), in VASP at 500 eV, 40 atoms of S63 (P1), 2 k-points, 196 bands: 151 s on 16 CPU cores (AMD EPYC)
r²SCAN, continued with the band edges' points (for the spin–orbit change), in VASP at 500 eV, 40 atoms of S63 (P1), 3 k-points, 196 bands: 282 s on 16 CPU cores (AMD EPYC)
Rough PBE steps, only to start the orbitals of spinors (for the spin–orbit change), in VASP at 500 eV, 40 atoms of S63 (P1), 2 k-points, 392 bands: 560 s on 16 CPU cores (AMD EPYC)
r²SCAN with spin–orbit coupling, self-consistent (for the spin–orbit change), in VASP at 500 eV, 40 atoms of S63 (P1), 2 k-points, 392 bands: 1109 s on 16 CPU cores (AMD EPYC)
r²SCAN with spin–orbit coupling, continued with the band edges' points (for the spin–orbit change), in VASP at 500 eV, 40 atoms of S63 (P1), 3 k-points, 392 bands: 1228 s on 16 CPU cores (AMD EPYC)

Further known sources of error: the limited number of empty bands; the electrons' incomplete convergence.
